# The study of self-trapping for SnB4O7: Sr2SnB12O21

Its other runs
| Program | Run | Functional | Cutoff or basis | Atoms | k-mesh | Energy (eV) | Levels round the gap (eV) |
| --- | --- | --- | --- | --- | --- | --- | --- |
| VASP | supercell | pbesol | 420 eV | 120 | one point | −965.88942 | 4.556 4.557 8.628 9.137 |
| VASP | supercell | r2scan+rvv10 | 420 eV | 120 | one point | −1229.60260 | 5.144 5.149 9.756 10.257 |
| VASP | neutral supercell distorted for a carrier | pbesol | 420 eV | 120 | one point | −965.20102 | 4.481 5.588 8.582 9.099 |
| VASP | neutral supercell distorted for a carrier | pbesol | 420 eV | 120 | one point | −965.23298 | 4.484 5.553 8.584 9.103 |
| VASP | neutral supercell distorted for a carrier | pbesol | 420 eV | 120 | one point | −965.16845 | 4.508 5.633 8.607 9.060 |
| VASP | neutral supercell distorted for a carrier | pbesol | 420 eV | 120 | one point | −965.15464 | 4.503 5.648 8.601 9.051 |
| VASP | neutral supercell distorted for a carrier | pbesol | 420 eV | 120 | one point | −965.18964 | 4.479 5.601 8.580 9.096 |
| VASP | neutral supercell distorted for a carrier | pbesol | 420 eV | 120 | one point | −965.16760 | 4.488 5.621 8.579 9.096 |
| VASP | neutral supercell distorted for a carrier | r2scan+rvv10 | 420 eV | 120 | one point | −1228.81416 | 5.095 6.351 9.720 10.167 |
| VASP | supercell | pbesol | 420 eV | 120 | one point | −965.88799 | 4.554 4.560 8.625 9.131 |
| VASP | neutral supercell distorted for a carrier | pbesol | 420 eV | 120 | one point | −965.54763 | 4.888 4.971 8.624 9.063 |
| VASP | neutral supercell distorted for a carrier | pbesol | 420 eV | 120 | one point | −965.58191 | 4.712 4.997 8.624 9.054 |
| VASP | neutral supercell distorted for a carrier | pbesol | 420 eV | 120 | one point | −965.70928 | 4.713 4.832 8.643 9.076 |
| VASP | neutral supercell distorted for a carrier | pbesol | 420 eV | 120 | one point | −965.64396 | 4.657 4.941 8.634 9.067 |
| VASP | neutral supercell distorted for a carrier | r2scan+rvv10 | 420 eV | 120 | one point | −1229.31091 | 5.321 5.600 9.752 10.171 |
